# A search for the first reaction for YbEu: Yb8Sm4Eu15

Its self-consistent runs, the preliminary ones and those for corrections included. Energies and band edges depend on the program, functional, cutoff and k-points. VASP's pressures are less well converged than its energies
| Program | Functional | Cutoff (eV) | Cell | Å³/atom | k-points | Energy (eV) | Pressure (GPa) | Largest force (eV/Å) |
| --- | --- | --- | --- | --- | --- | --- | --- | --- |
| VASP | r2scan+rvv10 (spin) | 500 | Yb1 | 33.391 | 16 | −34.68661 |  | 0.0000 |
| VASP | r2scan+rvv10 | 600 | Yb1 | 32.602 | 29 | −34.71670 | 0.051 | 0.0000 |
| VASP | r2scan+rvv10 (spin) | 500 | Yb1 | 32.602 | 56 | −34.68611 |  | 0.0000 |
| VASP | r2scan+rvv10 | 500 | Yb1 | 32.602 | 56 | −34.68611 |  | 0.0000 |
| VASP | r2scan+rvv10 | 600 | Yb1 | 32.602 | 120 | −34.71598 | −0.144 | 0.0000 |
| VASP | r2scan+rvv10 (spin) | 500 | Yb1O1 | 13.408 | 16 | −46.96840 |  | 0.0000 |
| VASP | r2scan+rvv10 | 600 | Yb1O1 | 13.317 | 35 | −46.99202 | 0.148 | 0.0000 |
| VASP | r2scan+rvv10 (spin) | 500 | Yb1O1 | 13.317 | 29 | −46.97009 |  | 0.0000 |
| VASP | r2scan+rvv10 | 500 | Yb1O1 | 13.317 | 29 | −46.97006 |  | 0.0000 |
| VASP | r2scan+rvv10 | 600 | Yb1O1 | 13.317 | 145 | −46.99169 | 0.143 | 0.0000 |
| VASP | r2scan+rvv10 (spin) | 500 | Yb6Eu2 | 35.231 | 6 | −285.61979 |  | 0.0075 |
| VASP | r2scan+rvv10 (spin) | 600 | Yb6Eu2 | 34.132 | 9 | −285.77179 | −0.041 | 0.0069 |
| VASP | r2scan+rvv10 (spin) | 500 | Yb6Eu2 | 34.132 | 20 | −285.59460 |  | 0.0376 |
| VASP | r2scan+rvv10 (spin) | 500 | Yb6Eu2 | 34.132 | 20 | −285.56408 |  | 0.0148 |
| VASP | r2scan+rvv10 (spin) | 500 | Yb12Eu4 | 34.132 | 34 | −571.05606 |  | 0.0517 |
| VASP | r2scan+rvv10 (spin) | 500 | Yb6Eu2 | 34.132 | 28 | −285.56308 |  | 0.0061 |
| VASP | r2scan+rvv10 (spin) | 500 | Yb12Eu4 | 34.132 | 32 | −571.19071 |  | 0.0378 |
| VASP | r2scan+rvv10 (spin) | 500 | Yb12Eu4 | 34.132 | 32 | −571.15744 |  | 0.0647 |
| VASP | r2scan+rvv10 (spin) | 600 | Yb6Eu2 | 34.493 | 9 | −285.77481 | −0.043 | 0.0086 |
| VASP | r2scan+rvv10 (spin) | 600 | Yb12Eu4 | 34.132 | 32 | −571.55972 | 0.423 | 0.0378 |
| VASP | r2scan+rvv10 (spin) | 600 | Yb6Eu2 | 34.493 | 28 | −285.79582 | 0.026 | 0.0318 |
